# Thermal conductivity of the lattice: CaSm5Po4P3, polymorph S46

The DFT runs are in VASP (r²SCAN+rVV10).

The nominal charges in CaSm5Po4P3 are Ca +2, Sm +3, Po -2 and P -3.

Thermal conductivity of the lattice of polymorph S46, from three-phonon and isotope scattering in PET-MAD (phono3py, relaxation times, with the terms between branches)
| T (K) | Mean over directions (W/(m K)) | Share from coherence between branches |
| --- | --- | --- |
| 100 | 0.363 | 34% |
| 200 | 0.288 | 54% |
| 300 | 0.255 | 64% |
| 600 | 0.216 | 78% |
| 900 | 0.198 | 84% |

At 300 K, in W/(m K)
| Mean | Error bar | Along a | Along b | Along c | Mean with 30 nm grains |
| --- | --- | --- | --- | --- | --- |
| 0.3 | ±0.3 | 0.258 | 0.297 | 0.211 | 0.248 |

Sources of the error bar of S46, added in quadrature
| Source | Arithmetic | Change (W/(m K)) |
| --- | --- | --- |
| Mesh, carried on to an endless one | (0.255 − 0.245)/(∛(312/90) − 1) | 0.019 |
| Range of the constants | 0.244 − 0.245 | −0.001 |
| The potential against DFT, in the particle part | 0.092 × (0.64²/0.51^3.5 − 1) | 0.306 |
| The potential against DFT, in the coherence | 0.164 × (1/√0.51 − 1) | 0.066 |

Diffusivity κ/C and effusivity √(κC) of S46, from the mean conductivity and the harmonic heat capacity
| T (K) | κ (W/(m K)) | C (MJ/(m³ K)) | Diffusivity (mm²/s) | Effusivity (W √s/(m² K)) |
| --- | --- | --- | --- | --- |
| 100 | 0.363 | 1.08 | 0.336 | 630 |
| 300 | 0.255 | 1.36 | 0.188 | 590 |
| 600 | 0.216 | 1.40 | 0.154 | 550 |

The modes of S46 at 300 K, with medians weighted by the heat carried as particles
| Median frequency (THz) | Speed (km/s) | Lifetime (ps) | Mean free path (nm) |
| --- | --- | --- | --- |
| 1.4 | 1.00 | 1.1 | 1.1 |

Anharmonicity of S46
| T (K) | Width ÷ frequency, capped at 100%, mean by heat capacity | Heat capacity in overdamped modes | Anharmonic share of the rms force |
| --- | --- | --- | --- |
| 100 | 3.7% | 0.0% | 24% |
| 300 | 10.3% | 0.4% | 37% |
| 600 | 19.7% | 1.4% | 45% |

The potential's forces over r²SCAN+rVV10's, in a shaken cell of S46
| Part | Ratio | Rms miss |
| --- | --- | --- |
| Harmonic | 0.51 | 54% |
| Anharmonic | 0.64 | 65% |

Limits and warnings
The bar is the mean's alone, and covers the mesh and the range of the third-order constants, and the potential's difference from DFT. It doesn't cover the harmonic supercell's size, four-phonon scattering, the shift of frequencies with temperature or defects, which may matter more.
In S46 the modes' widths at 300 K average 10% of their frequencies, counting none as over 100%, and modes wider than their frequency hold 0.4% of the heat capacity. The theory takes the widths to be small, so the value is far rougher than its bar.
This is the lattice's part alone. If it is a metal, as in the DFT that relaxed it, the electrons carry heat too and scatter the phonons, and both are left out.
For these phonons DFT's structure of S46 was relaxed afresh in PET-MAD, which changed it by −6.3% in volume and up to 0.62 Å in an atom's place. The phonons are those of the result, which can differ from the search's structure too.
As relaxed in the potential, S46 has only the symmetry P1 within the tolerance used, so tensors' entries that DFT's Pm forbids, and small differences between its equal sites, shouldn't be trusted. This potential isn't exactly invariant under rotation, so that need not be a real distortion.
In S46 45% of the rms force at 600 K isn't harmonic, so its values at that temperature and above are rough.
For Sm in S46 42% of the rms force isn't harmonic at 300 K, so that element's motion is rough from there.
No separate long-range electric term is added to the phonons, so the splitting of longitudinal from transverse optical modes is missing at Γ and rough near it.
The values are for a perfect crystal, and assume that the phase survives at each temperature.

Potential
The potential here is PET-MAD (pet-mad-s v1.6.0), an open one that learned r²SCAN and covers these elements. It has no spin–orbit coupling, and no bar covers that. Po is given a mass of 208.98, and the heat and damage of radioactive decay are left out.

Wall time and hardware
The test of anharmonicity, the third-order constants and phono3py's three runs, in PET-MAD, for S46 (26 atoms in the cell): 6,995 s on 60 CPU cores, of which the potential used 20.
Three self-consistent points with forces in r²SCAN+rVV10 (VASP, without symmetry), for S46 (26 atoms in the cell): 13 min on 60 CPU cores.


